# A search for the whole electrode reaction for F3-1: DyZnBi2Cl11

Its self-consistent runs, the preliminary ones and those for corrections included. Energies and band edges depend on the cutoff and k-points, and different programs and functionals share no zero
| Program | Functional | Cutoff (eV) | Cell | Å³/atom | k-points | Energy (eV) | Pressure (GPa) | Largest force (eV/Å) |
| --- | --- | --- | --- | --- | --- | --- | --- | --- |
| VASP | r2scan+rvv10 (spin) | 500 | Bi2Cl6 | 27.472 | 11 | −159.80792 |  | 0.0379 |
| VASP | r2scan+rvv10 | 600 | Bi2Cl6 | 25.736 | 8 | −159.85772 | 0.056 | 0.0153 |
| VASP | r2scan+rvv10 | 600 | Bi2Cl6 | 25.736 | 28 | −159.86135 | 0.116 | 0.0211 |
| VASP | r2scan+rvv10 (spin, 4f in the core) | 500 | Dy2Cl6 | 25.466 | 12 | −119.32557 |  | 0.3167 |
| VASP | r2scan+rvv10 (4f in the core) | 600 | Dy2Cl6 | 23.527 | 9 | −119.43263 | 0.001 | 0.0030 |
| VASP | r2scan+rvv10 (4f in the core) | 600 | Dy2Cl6 | 23.489 | 10 | −119.43555 | 0.009 | 0.0007 |
| VASP | r2scan+rvv10 (4f in the core) | 600 | Dy2Cl6 | 23.489 | 28 | −119.43554 | 0.112 | 0.0007 |
| VASP | r2scan+rvv10 (spin) | 500 | Zn2Cl4 | 25.103 | 9 | −48.35465 |  | 0.0383 |
| VASP | r2scan+rvv10 | 600 | Zn2Cl4 | 23.543 | 6 | −48.38712 | 0.016 | 0.0026 |
| VASP | r2scan+rvv10 | 600 | Zn2Cl4 | 23.543 | 24 | −48.38867 | 0.078 | 0.0032 |
| VASP | r2scan+rvv10 (spin) | 500 | Li3Bi1 | 18.722 | 8 | −72.46453 |  | 0.0000 |
| VASP | r2scan+rvv10 | 600 | Li3Bi1 | 18.635 | 8 | −72.48126 | −0.002 | 0.0000 |
| VASP | r2scan+rvv10 | 600 | Li3Bi1 | 18.635 | 20 | −72.55106 | −0.133 | 0.0000 |
| VASP | r2scan+rvv10 (spin) | 500 | Li1Cl1 | 16.998 | 10 | −14.03082 |  | 0.0000 |
| VASP | r2scan+rvv10 | 600 | Li1Cl1 | 16.451 | 10 | −14.03993 | −0.006 | 0.0000 |
| VASP | r2scan+rvv10 | 600 | Li1Cl1 | 16.451 | 35 | −14.04104 | 0.012 | 0.0000 |
| VASP | r2scan+rvv10 (spin, 4f in the core) | 500 | Dy1Zn1 | 22.405 | 10 | −40.97019 |  | 0.0000 |
| VASP | r2scan+rvv10 (spin, 4f in the core) | 600 | Dy1Zn1 | 22.032 | 28 | −41.00918 | −0.006 | 0.0000 |
| VASP | r2scan+rvv10 (spin, 4f in the core) | 500 | Dy1Zn1 | 22.032 | 56 | −41.01141 |  | 0.0000 |
| VASP | r2scan+rvv10 (4f in the core) | 500 | Dy1Zn1 | 22.032 | 56 | −41.01134 |  | 0.0000 |
| VASP | r2scan+rvv10 (4f in the core) | 600 | Dy1Zn1 | 22.032 | 110 | −41.01091 | 0.030 | 0.0000 |
| VASP | r2scan+rvv10 (spin, 4f in the core) | 500 | Dy2Zn4 | 19.586 | 12 | −100.13965 |  | 0.1006 |
| VASP | r2scan+rvv10 (4f in the core) | 600 | Dy2Zn4 | 19.215 | 18 | −100.17103 | −0.057 | 0.0116 |
| VASP | r2scan+rvv10 (spin, 4f in the core) | 500 | Dy2Zn4 | 19.215 | 38 | −100.15809 |  | 0.1059 |
| VASP | r2scan+rvv10 (4f in the core) | 500 | Dy2Zn4 | 19.215 | 38 | −100.15809 |  | 0.1056 |
| VASP | r2scan+rvv10 (4f in the core) | 600 | Dy2Zn4 | 19.215 | 72 | −100.15998 | −0.017 | 0.0742 |
| VASP | r2scan+rvv10 (spin, 4f in the core) | 500 | Li3Dy1Bi2 | 22.702 | 7 | −164.42108 |  | 0.0607 |
| VASP | r2scan+rvv10 (4f in the core) | 600 | Li3Dy1Bi2 | 22.313 | 7 | −164.45450 | 0.051 | 0.0049 |
| VASP | r2scan+rvv10 (4f in the core) | 600 | Li3Dy1Bi2 | 22.313 | 29 | −164.48914 | −0.091 | 0.0122 |
| VASP | r2scan+rvv10 (4f in the core) | 600 | Li3Dy1Bi2 | 22.313 | 54 | −164.49031 | −0.078 | 0.0065 |
